# Phonons of K3IrO4 in DFT: K4CrIr2O8

Calculated with VASP (r²SCAN+rVV10) and phonopy.

## The displacements

| Run | Atom | Displacement (Å) | Energy above the undisplaced cell (meV) | Restoring force over displacement (eV/Å²) | Electronic steps |
| --- | --- | --- | --- | --- | --- |
| 1 | O 1 | −0.0134 0.0000 0.0149 | 1.61 | 9.084 | 21 |
| 2 | K 33 | −0.0111 0.0111 0.0123 | 0.30 | 2.630 | 21 |
| 3 | K 49 | −0.0111 0.0111 0.0123 | 0.61 | 3.437 | 23 |
| 4 | Ir 57 | −0.0111 0.0111 0.0123 | 6.76 | 34.279 | 22 |
| 5 | O 1 | 0.0134 0.0000 −0.0149 | 1.58 | 9.059 | 22 |
| 6 | K 33 | 0.0111 −0.0111 −0.0123 | 0.30 | 2.628 | 21 |
| 7 | K 49 | 0.0111 −0.0111 −0.0123 | 0.61 | 3.438 | 23 |
| 8 | Ir 57 | 0.0111 −0.0111 −0.0123 | 6.77 | 34.223 | 24 |

## The run that the report quotes

```
DAV:  16    -0.892435464381E+03   -0.38191E-03   -0.29507E-03 13328   0.168E-01    0.107E+00
DAV:  17    -0.892435617053E+03   -0.15267E-03   -0.74215E-04 13752   0.727E-02    0.894E-01
DAV:  18    -0.892435923465E+03   -0.30641E-03   -0.38833E-04 10824   0.515E-02    0.140E-01
DAV:  19    -0.892436068979E+03   -0.14551E-03   -0.19616E-04 11824   0.323E-02    0.160E-01
DAV:  20    -0.892436108669E+03   -0.39690E-04   -0.39592E-05 11016   0.225E-02    0.138E-01
DAV:  21    -0.892436106095E+03    0.25735E-05   -0.98922E-06  8256   0.136E-02    0.714E-02
DAV:  22    -0.892436105147E+03    0.94849E-06   -0.46691E-06  6560   0.820E-03
   1 F= -.89243611E+03 E0= -.89243611E+03  d E =-.113920E-10  mag=    16.0000
```

```
  FREE ENERGIE OF THE ION-ELECTRON SYSTEM (eV)
  ---------------------------------------------------
  free  energy   TOTEN  =      -892.43610515 eV

  energy  without entropy=     -892.43610515  energy(sigma->0) =     -892.43610515
 POSITION                                       TOTAL-FORCE (eV/Angst)
 -----------------------------------------------------------------------------------
      1.30731      1.30731     -0.00000        -0.015494      0.012294      0.035424
     -1.82693      4.44155      3.47510         0.003411     -0.000500     -0.001315
      4.44155     -1.82693      3.47510         0.003864     -0.000969      0.001432
      1.30731      1.30731      6.95021         0.001821      0.001170     -0.000039
      4.44155      4.44155     -3.47511        -0.001982      0.001951      0.000400
      1.30731      7.57579     -0.00000        -0.003266     -0.011124     -0.000031
      7.57579      1.30731     -0.00000         0.014013      0.006152     -0.000050
      4.44155      4.44155      3.47510         0.000926      0.004880      0.000414
      1.82694     -1.82694      3.47511         0.005294     -0.005294      0.005209
     -1.30731      1.30731      6.95021         0.001958     -0.001958     -0.000036
      4.96118     -4.96118      6.95021        -0.252299      0.252299      0.033498
      1.82694     -1.82694     10.42532         0.002399     -0.002399     -0.004426
      4.96118      1.30731      0.00000         0.004700      0.001916     -0.000041
      1.82694      4.44155      3.47511        -0.003801      0.004275      0.000061
      8.09542     -1.82694      3.47511        -0.004275      0.003801      0.000061
      4.96118      1.30731      6.95021        -0.001916     -0.004700     -0.000041
     -1.82694      1.82694      3.47511         0.005489     -0.005489     -0.004401
     -4.96118      4.96118      6.95021        -0.223966      0.223966      0.037074
      1.30731     -1.30731      6.95021         0.005029     -0.005029     -0.000044
     -1.82694      1.82694     10.42531         0.008418     -0.008418      0.005244
      1.30731      4.96118      0.00000         0.001267     -0.007891     -0.000042
     -1.82694      8.09542      3.47511        -0.001172      0.000720      0.000055
      4.44155      1.82694      3.47511        -0.000720      0.001172      0.000055
      1.30731      4.96118      6.95021         0.007891     -0.001267     -0.000042
      1.82693      1.82693      3.47511        -0.001951      0.001982      0.000400
     -1.30731      4.96118      6.95021         0.011124      0.003266     -0.000031
      4.96118     -1.30731      6.95021        -0.006152     -0.014013     -0.000050
      1.82693      1.82693     10.42532        -0.004880     -0.000926      0.000414
      4.96118      4.96118      0.00000        -0.001170     -0.001821     -0.000039
      1.82693      8.09542      3.47511         0.000969     -0.003864      0.001432
      8.09542      1.82693      3.47511         0.000500     -0.003411     -0.001315
      4.96118      4.96118      6.95021        -0.012294      0.015494      0.035424
      0.00000      3.13424      1.73755         0.005669      0.013054      0.011619
     -3.13424      6.26849      5.21266        -0.012549     -0.005702      0.011249
      3.13424      0.00000      5.21266        -0.000243      0.000624     -0.001100
     -0.00000      3.13424      8.68776        -0.000590      0.000229     -0.001085
      3.13424      6.26849     -1.73755         0.000135      0.000598      0.000781
     -0.00000      9.40273      1.73755         0.005738      0.007900     -0.008039
      6.26849      3.13424      1.73755        -0.000643     -0.000092      0.000787
      3.13424      6.26849      5.21266        -0.007974     -0.005676     -0.008184
      3.13424     -0.00000      1.73755        -0.007900     -0.005738     -0.008039
      0.00000      3.13424      5.21266        -0.000598     -0.000135      0.000781
      6.26849     -3.13424      5.21266         0.005676      0.007974     -0.008184
      3.13424      0.00000      8.68776         0.000092      0.000643      0.000787
      6.26849      3.13424     -1.73755        -0.000624      0.000243     -0.001100
      3.13424      6.26849      1.73755        -0.000229      0.000590     -0.001085
      9.40273      0.00000      1.73755        -0.013054     -0.005669      0.011619
      6.26849      3.13424      5.21266         0.005702      0.012549      0.011249
      0.00000      0.00000      3.47511         0.003495     -0.003495      0.008208
     -3.13424      3.13424      6.95021        -0.011974      0.011974     -0.000227
      3.13424     -3.13424      6.95021        -0.011989      0.011989     -0.000144
      0.00000     -0.00000     10.42532         0.003452     -0.003452      0.007960
      3.13424      3.13424      0.00000         0.001365     -0.001420     -0.000172
      0.00000      6.26849      3.47511        -0.000864      0.000925     -0.000039
      6.26849     -0.00000      3.47511        -0.000925      0.000864     -0.000039
      3.13424      3.13424      6.95021         0.001420     -0.001365     -0.000172
     -0.01113      0.01113      0.01234         0.520587     -0.520587     -0.172102
     -3.13424      3.13424      3.47511        -0.008356      0.008356     -0.003535
      3.13424     -3.13424      3.47511        -0.012102      0.012102      0.003138
      0.00000      0.00000      6.95021        -0.003322      0.003322      0.000982
      3.13424      3.13424     -3.47511         0.006986     -0.003231     -0.000208
      0.00000      6.26849      0.00000         0.006918      0.020270     -0.000075
      6.26849      0.00000      0.00000        -0.020270     -0.006918     -0.000075
      3.13424      3.13424      3.47511         0.003231     -0.006986     -0.000208
 -----------------------------------------------------------------------------------
    total drift:                                0.000770     -0.000722      0.000337
```

## Frequencies at the wave vectors that the supercell holds, in THz

(0.000, 0.000, 0.500): 1.81 1.89 2.12 2.23 2.29 3.43 3.55 3.60 4.29 4.35 4.74 4.96 5.19 5.45 5.74 5.76 8.36 9.01 10.15 13.63 20.56 20.75 21.82 24.32

(0.500, 0.500, 0.500): 1.82 1.82 2.53 2.71 2.71 3.09 3.14 3.56 3.56 3.58 3.58 4.23 5.34 5.78 5.78 6.34 8.69 8.69 9.11 14.23 19.13 21.22 21.22 24.40

(0.500, 0.000, 0.000): 2.04 2.15 2.43 2.94 3.15 3.58 3.79 3.82 4.13 4.21 4.23 4.42 4.57 5.49 5.76 6.13 8.37 8.53 9.73 13.85 19.48 20.83 22.39 24.30
